# The study of a defect for S1: Ca2Sn5I2O6

Its self-consistent runs, the preliminary ones and those for corrections included. Energies and band edges depend on the cutoff and k-points, and different programs and functionals share no zero. A gap that is reported also takes in k-points off these meshes
| Program | Functional | Cutoff (eV) | Cell | Å³/atom | k-points | Energy (eV) | Band edges on its mesh (eV) | Pressure (GPa) | Largest force (eV/Å) |
| --- | --- | --- | --- | --- | --- | --- | --- | --- | --- |
| Our DFT code | r2scan+rvv10 | 500 | Ca4Sn10O12I4 | 23.556 | 10 | −104594.59546 | 6.0333 7.9902 | −0.205 | 0.0683 |
| Our DFT code | r2scan+rvv10 | 500 | Ca4Sn10O12I4 | 23.397 | 10 | −104594.60013 | 6.1295 8.0680 | 0.000 | 0.0010 |
| Our DFT code | r2scan+rvv10 | 500 | Ca4Sn10O12I4 | 23.397 | 31 | −104594.60090 | 6.1194 8.0681 | −0.001 | 0.0025 |
| Our DFT code | r2scan (the frozen core as stored) | 500 | Ca4Sn10O12I4 | 23.397 | 10 | −104628.61972 | 6.1454 8.1205 | 0.847 | 0.0213 |
| Our DFT code | r2scan (the frozen core as stored) | 500 | Ca4Sn10O12I4 | 23.397 | 31 | −104628.62049 | 6.1355 8.1206 | 0.846 | 0.0207 |
| Our DFT code | r2scan (the frozen core as stored) | 500 | Ca4Sn10O12I4 | 23.397 | 31 | −104628.62049 | 6.1355 8.1206 |  |  |
| Our DFT code | hse06 (the frozen core as stored) | 500 | Ca4Sn10O12I4 | 23.397 | 6 | −104448.19330 | 5.8676 8.2689 |  |  |
| Our DFT code | r2scan (the frozen core as stored) | 500 | Ca4Sn10O12I4 | 23.397 | 19 | −104628.62039 | 6.1355 8.1206 | 0.846 | 0.0208 |
| VASP | r2scan | 420 | Ca4Sn10O12I4 | 23.397 | 19 | −497.35549 |  | 0.376 | 0.1393 |
| VASP | r2scan+rvv10 | 420 | Ca4Sn10O12I4 | 23.397 | 19 | −489.20980 |  | −0.397 | 0.1567 |
| Our DFT code | r2scan | 500 | Ca4Sn10O12I4 | 23.397 | 10 | −104628.65243 | 6.1460 8.1200 | 0.843 | 0.0223 |
| Our DFT code | r2scan | 500 | Ca4Sn10O12I4 | 23.397 | 31 | −104628.65320 | 6.1361 8.1201 | 0.842 | 0.0218 |
| Our DFT code | r2scan | 500 | Ca4Sn10O12I4 | 23.397 | 10 | −104628.65243 | 6.1460 8.1200 |  |  |
| Our DFT code | r2scan | 500 | Ca4Sn10O12I4 | 23.397 | 19 | −104628.65311 | 6.1361 8.1201 |  |  |
| VASP | r2scan+rvv10 | 420 | Ca1 | 43.109 | 56 | −6.74479 |  | −0.135 | 0.0000 |
| VASP | r2scan+rvv10 | 420 | I4 | 44.250 | 32 | −97.33622 |  | −0.621 | 0.0293 |
| VASP | r2scan+rvv10 | 420 | Sn2 | 35.394 | 35 | −48.67531 |  | −0.594 | 0.0000 |
| Our DFT code | r2scan+rvv10 (spin) | 500 | Sn3I6 | 40.501 | 11 | −63270.26260 | 5.3263 7.3470 | −0.722 | 0.0424 |
| Our DFT code | r2scan+rvv10 | 500 | Sn3I6 | 38.307 | 11 | −63270.32169 | 6.0139 8.1410 | −0.026 | 0.0227 |
| Our DFT code | r2scan+rvv10 | 500 | Sn3I6 | 38.248 | 11 | −63270.32194 | 6.0311 8.1725 | 0.009 | 0.0113 |
| Our DFT code | r2scan+rvv10 | 500 | Sn3I6 | 38.248 | 36 | −63270.31049 | 6.0285 7.9532 | 0.031 | 0.0193 |
| Our DFT code | r2scan+rvv10 (spin) | 500 | Ca4Sn4O12 | 12.385 | 12 | −38269.66771 | 8.3041 11.5544 | −1.561 | 0.0320 |
| Our DFT code | r2scan+rvv10 | 500 | Ca4Sn4O12 | 12.263 | 10 | −38269.67962 | 8.4046 11.7758 | 0.080 | 0.0088 |
| Our DFT code | r2scan+rvv10 | 500 | Ca4Sn4O12 | 12.263 | 36 | −38269.68009 | 8.4497 11.7758 | 0.083 | 0.0089 |
| Our DFT code | r2scan+rvv10 (spin) | 500 | Sn2I4 | 43.615 | 10 | −42180.18111 | 4.3286 6.4916 | −0.607 | 0.0315 |
| Our DFT code | r2scan+rvv10 | 500 | Sn2I4 | 40.651 | 10 | −42180.22674 | 5.3782 7.3437 | 0.015 | 0.0063 |
| Our DFT code | r2scan+rvv10 | 500 | Sn2I4 | 40.659 | 10 | −42180.22695 | 5.3848 7.3569 | 0.004 | 0.0018 |
| Our DFT code | r2scan+rvv10 | 500 | Sn2I4 | 40.659 | 24 | −42180.23122 | 5.3847 7.3569 | −0.005 | 0.0061 |
| Our DFT code | r2scan+rvv10 (spin) | 500 | Sn2O4 | 12.091 | 24 | −14347.62643 | 8.8594 10.6065 | −1.391 | 0.0435 |
| Our DFT code | r2scan+rvv10 | 500 | Sn2O4 | 12.001 | 15 | −14347.62801 | 8.9726 10.7883 | −0.029 | 0.0002 |
| Our DFT code | r2scan+rvv10 | 500 | Sn2O4 | 12.001 | 64 | −14347.62949 | 8.9719 10.7881 | −0.003 | 0.0011 |
| Our DFT code | r2scan+rvv10 (spin) | 500 | O6Sn4 | 16.848 | 15 | −27557.26517 | 7.1743 9.9041 | −0.973 | 0.0918 |
| Our DFT code | r2scan+rvv10 | 500 | O6Sn4 | 16.763 | 9 | −27557.27558 | 7.2850 9.9620 | 0.035 | 0.0023 |
| Our DFT code | r2scan+rvv10 | 500 | O6Sn4 | 16.769 | 9 | −27557.27562 | 7.2778 9.9552 | −0.002 | 0.0064 |
| Our DFT code | r2scan+rvv10 | 500 | O6Sn4 | 16.769 | 43 | −27557.27544 | 7.2778 9.9553 | −0.001 | 0.0065 |
| Our DFT code | r2scan+rvv10 (spin) | 500 | Sn12O16 | 16.790 | 8 | −81535.82529 | 8.0799 9.8640 | −1.527 | 0.0842 |
| Our DFT code | r2scan+rvv10 | 500 | Sn12O16 | 16.440 | 7 | −81535.87042 | 8.4180 10.2381 | −0.012 | 0.0203 |
| Our DFT code | r2scan+rvv10 | 500 | Sn12O16 | 16.440 | 18 | −81535.87223 | 8.3937 10.2381 | −0.011 | 0.0193 |
| Our DFT code | r2scan+rvv10 (spin) | 500 | Ca1I2 | 42.651 | 17 | −16878.33251 | 3.1676 7.3748 | −0.488 | 0.0075 |
| Our DFT code | r2scan+rvv10 | 500 | Ca1I2 | 40.125 | 12 | −16878.34811 | 3.9786 7.9467 | 0.020 | 0.0020 |
| Our DFT code | r2scan+rvv10 | 500 | Ca1I2 | 40.152 | 12 | −16878.34815 | 3.9668 7.9391 | 0.002 | 0.0031 |
| Our DFT code | r2scan+rvv10 | 500 | Ca1I2 | 40.152 | 54 | −16878.34897 | 3.9664 7.8940 | −0.003 | 0.0028 |
| Our DFT code | r2scan+rvv10 (spin) | 500 | Ca8I12O2 | 32.302 | 6 | −106055.00402 | 5.9029 9.7058 | −0.985 | 0.0515 |
| Our DFT code | r2scan+rvv10 | 500 | Ca8I12O2 | 31.158 | 4 | −106055.08624 | 6.3195 10.1155 | 0.002 | 0.0040 |
| Our DFT code | r2scan+rvv10 | 500 | Ca8I12O2 | 31.158 | 12 | −106055.09045 | 6.3191 10.0806 | −0.001 | 0.0055 |
| Our DFT code | r2scan+rvv10 (spin) | 500 | Ca4I4O2 | 29.742 | 11 | −38542.43640 | 4.9418 8.9414 | −0.443 | 0.0435 |
| Our DFT code | r2scan+rvv10 | 500 | Ca4I4O2 | 29.440 | 8 | −38542.44213 | 5.0516 9.0769 | −0.129 | 0.0144 |
| Our DFT code | r2scan+rvv10 | 500 | Ca4I4O2 | 29.440 | 34 | −38542.44367 | 5.0513 9.0769 | −0.131 | 0.0140 |

Its other runs
| Program | Run | Functional | Cutoff or basis | Atoms | k-mesh | Charge | Energy (eV) | Levels round the gap (eV) |
| --- | --- | --- | --- | --- | --- | --- | --- | --- |
| VASP | supercell | pbesol | 300 eV | 60 | one point |  | −338.85863 | 2.369 2.459 4.438 4.452 |
| VASP | supercell | pbesol | 300 eV | 61 | one point | +2 | −350.03042 | 2.595 2.721 4.363 4.692 |
| VASP | supercell | pbesol | 300 eV | 61 | one point | +2 | −349.03988 | 2.655 2.754 4.166 4.335 |
| VASP | supercell | pbesol | 300 eV | 61 | one point | +2 | −349.20813 | 2.633 2.808 4.176 4.455 |
| VASP | supercell | pbesol | 300 eV | 61 | one point | +2 | −348.65215 | 2.647 2.765 3.912 4.436 |
| VASP | supercell | pbesol | 300 eV | 61 | one point | +2 | −349.51044 | 2.605 2.762 4.112 4.479 |
| VASP | supercell | pbesol | 300 eV | 61 | one point | +4 | −355.66723 | 2.552 2.692 2.961 4.411 |
| VASP | supercell | pbesol | 300 eV | 61 | one point | +4 | −355.24245 | 2.579 2.686 3.721 4.248 |
| VASP | supercell | pbesol | 300 eV | 61 | one point | +4 | −355.04221 | 2.642 2.793 3.872 4.279 |
| VASP | supercell | pbesol | 300 eV | 61 | one point | +4 | −354.70766 | 2.649 2.699 3.380 4.200 |
| VASP | supercell | pbesol | 300 eV | 61 | one point | +4 | −355.22043 | 2.517 2.626 2.920 4.128 |
| VASP | supercell | pbesol | 300 eV | 61 | one point |  | −342.09989 | 2.719 3.874 4.594 4.710 |
| VASP | supercell | pbesol | 300 eV | 61 | one point |  | −341.80720 | 2.739 3.389 4.543 4.609 |
| VASP | supercell | pbesol | 300 eV | 61 | one point |  | −341.93043 | 2.664 3.284 4.537 4.636 |
| VASP | supercell | pbesol | 300 eV | 61 | one point |  | −341.93432 | 2.666 3.265 4.543 4.622 |
| VASP | supercell | pbesol | 300 eV | 61 | one point |  | −341.89087 | 2.563 3.264 4.494 4.529 |
| VASP | supercell | pbesol | 300 eV | 61 | one point | +1 | −346.04526 | 2.696 3.763 4.628 4.720; 2.580 2.718 4.043 4.647 |
| VASP | supercell | pbesol | 300 eV | 61 | one point | +1 | −346.04575 | 2.699 3.765 4.630 4.728; 2.585 2.721 4.045 4.648 |
| VASP | supercell | pbesol | 300 eV | 61 | one point | +3 | −352.80388 | 2.596 2.754 4.377 4.696; 2.531 2.643 2.826 4.408 |
| VASP | supercell | pbesol | 300 eV | 61 | one point | +3 | −352.80605 | 2.621 2.774 4.375 4.694; 2.534 2.650 2.861 4.412 |
| VASP | supercell | r2scan+rvv10 | 420 eV | 60 | one point |  | −978.57149 | 3.175 3.266 5.468 5.479 |
| VASP | supercell | r2scan+rvv10 | 420 eV | 61 | one point | +2 | −1011.56111 | 3.492 3.605 5.443 5.792 |
| VASP | supercell | r2scan+rvv10 | 420 eV | 61 | one point | +4 | −1019.08149 | 3.417 3.590 3.957 5.540 |
| VASP | supercell | r2scan+rvv10 | 420 eV | 61 | one point |  | −1001.58855 | 3.616 4.859 5.687 5.806 |
| VASP | supercell | r2scan+rvv10 | 420 eV | 61 | one point | +1 | −1006.62096 | 3.573 4.588 5.737 5.818; 3.477 3.612 5.207 5.754 |
| VASP | supercell | r2scan+rvv10 | 420 eV | 61 | one point | +3 | −1015.30163 | 3.512 3.634 5.425 5.837; 3.404 3.559 3.892 5.496 |
| VASP | supercell | pbesol | 300 eV | 60 | one point |  | −338.85707 | 2.367 2.456 4.419 4.440 |
